# The study of a defect in HSE06 for S2: KLuBr4

Its self-consistent runs, the preliminary ones and those for corrections included. Energies and band edges depend on the cutoff and k-points, and different programs and functionals share no zero. A gap that is reported also takes in k-points off these meshes
| Program | Functional | Cutoff (eV) | Cell | Å³/atom | k-points | Energy (eV) | Band edges on its mesh (eV) | Pressure (GPa) | Largest force (eV/Å) |
| --- | --- | --- | --- | --- | --- | --- | --- | --- | --- |
| Our DFT code | r2scan+rvv10 | 500 | K4Lu4Br16 | 33.691 | 6 | −109843.32368 | 2.3522 7.0480 | −0.185 | 0.0515 |
| Our DFT code | r2scan+rvv10 | 500 | K4Lu4Br16 | 33.539 | 6 | −109843.32695 | 2.3945 7.0970 | 0.005 | 0.0060 |
| Our DFT code | r2scan+rvv10 | 500 | K4Lu4Br16 | 33.539 | 21 | −109843.32723 | 2.3945 7.0886 | 0.005 | 0.0061 |
| Our DFT code | r2scan (the frozen core as stored) | 500 | K4Lu4Br16 | 33.539 | 6 | −109880.01508 | 2.4020 7.1315 | 0.658 | 0.0171 |
| Our DFT code | r2scan (the frozen core as stored) | 500 | K4Lu4Br16 | 33.539 | 21 | −109880.01533 | 2.4020 7.1241 | 0.658 | 0.0171 |
| Our DFT code | r2scan (the frozen core as stored) | 500 | K4Lu4Br16 | 33.539 | 21 | −109880.01533 | 2.4020 7.1241 |  |  |
| Our DFT code | hse06 (the frozen core as stored) | 500 | K4Lu4Br16 | 33.539 | 4 | −109690.79692 | 1.9533 7.4800 |  |  |
| Our DFT code | r2scan (the frozen core as stored) | 500 | K4Lu4Br16 | 33.539 | 12 | −109880.01532 | 2.4020 7.1237 | 0.658 | 0.0171 |
| VASP | r2scan | 330 | K4Lu4Br16 | 33.539 | 12 | −437.77863 |  | 0.811 | 0.0278 |
| VASP | r2scan+rvv10 | 330 | K4Lu4Br16 | 33.539 | 12 | −430.15489 |  | 0.212 | 0.0405 |
| Our DFT code | r2scan | 500 | K4Lu4Br16 | 33.539 | 6 | −109880.01983 | 2.4073 7.1351 | 0.676 | 0.0160 |
| Our DFT code | r2scan | 500 | K4Lu4Br16 | 33.539 | 21 | −109880.02009 | 2.4073 7.1277 | 0.676 | 0.0160 |
| Our DFT code | r2scan | 500 | K4Lu4Br16 | 33.539 | 6 | −109880.01983 | 2.4073 7.1351 |  |  |
| Our DFT code | r2scan | 500 | K4Lu4Br16 | 33.539 | 7 | −109880.01983 | 2.4073 7.1350 |  |  |

Its other runs
| Program | Run | Functional | Cutoff or basis | Atoms | k-mesh | Charge | Energy (eV) | Levels round the gap (eV) |
| --- | --- | --- | --- | --- | --- | --- | --- | --- |
| VASP | supercell | pbesol | 300 eV | 48 | one point |  | −193.94926 | −1.447 −1.391 2.869 2.901 |
| VASP | supercell | pbesol | 300 eV | 48 | one point | +1 | −195.38174 | −1.211 −1.165 −0.504 −0.391 |
| VASP | supercell | pbesol | 300 eV | 48 | one point | -1 | −192.18652 | −1.179 2.824 2.833 2.843 |
| VASP | supercell | pbesol | 300 eV | 48 | one point | -1 | −192.20256 | −1.145 2.777 2.794 2.798 |
| VASP | supercell | pbesol | 300 eV | 48 | one point | -1 | −192.18190 | −1.180 2.845 2.855 2.865 |
| VASP | supercell | pbesol | 300 eV | 48 | one point | -1 | −192.18044 | −1.154 2.808 2.821 2.826 |
| VASP | supercell | pbesol | 300 eV | 48 | one point | -1 | −192.16783 | −1.210 2.759 2.769 2.777 |
| VASP | supercell | pbesol | 300 eV | 48 | one point | -1 | −192.61150 | 2.645 2.742 2.807 2.857; −1.192 −1.107 2.812 2.919 |
| VASP | supercell | pbesol | 300 eV | 48 | one point |  | −194.99806 | −1.274 1.305 1.501 1.542; −1.318 −1.270 1.898 1.993 |
| VASP | supercell | pbesol | 300 eV | 48 | one point |  | −195.16919 | −1.271 1.454 1.724 1.763; −1.320 −1.270 2.227 2.265 |
| VASP | supercell | pbesol | 300 eV | 48 | one point |  | −195.16465 | −1.268 1.450 1.721 1.762; −1.318 −1.267 2.225 2.262 |
| VASP | supercell | r2scan+rvv10 | 330 eV | 48 | one point |  | −860.31187 | −1.740 −1.681 3.088 3.111 |
| VASP | supercell | r2scan+rvv10 | 330 eV | 48 | one point | +1 | −853.21234 | −1.485 −1.439 −0.733 −0.577 |
| VASP | supercell | r2scan+rvv10 | 330 eV | 48 | one point | -1 | −851.09972 | 2.134 2.487 3.002 3.080; −1.425 −1.367 3.002 3.096 |
| VASP | supercell | r2scan+rvv10 | 330 eV | 48 | one point |  | −853.69887 | −1.546 0.462 1.633 1.667; −1.597 −1.544 2.442 2.456 |
| VASP | supercell | pbesol | 300 eV | 48 | one point |  | −193.94725 | −1.446 −1.393 2.871 2.893 |
| VASP | supercell | hse06 | 330 eV | 48 | one point | +1 | −219.41872 | −1.932 −1.889 −0.000 0.010 |
| VASP | supercell | hse06 | 330 eV | 48 | one point |  | −217.51051 | −2.190 −2.131 3.440 3.457 |
| VASP | supercell | hse06 | 330 eV | 48 | one point |  | −220.49589 | −1.992 −1.510 3.154 3.229; −2.046 −1.992 3.384 3.448 |
| VASP | supercell | hse06 | 330 eV | 48 | one point | -1 | −217.71710 | −0.298 2.265 3.323 3.419; −1.859 −1.803 3.323 3.419 |
